# A search for the first reaction for S2: MgCu2Se3O8

Its self-consistent runs, the preliminary ones and those for corrections included. Energies and band edges depend on the cutoff and k-points, and different programs and functionals share no zero
| Program | Functional | Cutoff (eV) | Cell | Å³/atom | k-points | Energy (eV) | Pressure (GPa) | Largest force (eV/Å) |
| --- | --- | --- | --- | --- | --- | --- | --- | --- |
| VASP | r2scan+rvv10 (spin) | 500 | Cu2O2 | 10.677 | 42 | −35.73753 |  | 0.0055 |
| VASP | r2scan+rvv10 (spin) | 600 | Cu2O2 | 10.638 | 57 | −35.72753 | −0.049 | 0.0028 |
| VASP | r2scan+rvv10 | 500 | Cu2O2 | 10.638 | 86 | −35.61277 |  | 0.0047 |
| VASP | r2scan+rvv10 (spin) | 500 | Cu2O2 | 10.638 | 86 | −35.73979 |  | 0.0046 |
| VASP | r2scan+rvv10 (spin) | 500 | Cu2O2 | 10.638 | 86 | −35.78829 |  | 0.0045 |
| VASP | r2scan+rvv10 (spin) | 500 | Cu4O4 | 10.638 | 48 | −71.57899 |  | 0.0021 |
| VASP | r2scan+rvv10 (spin) | 500 | Cu4O4 | 10.638 | 48 | −71.57279 |  | 0.0023 |
| VASP | r2scan+rvv10 (spin) | 500 | Cu4O4 | 10.638 | 50 | −71.60525 |  | 0.1669 |
| VASP | r2scan+rvv10 (spin) | 500 | Cu2O2 | 10.638 | 95 | −35.73916 |  | 0.0037 |
| VASP | r2scan+rvv10 (spin) | 500 | Cu8O8 | 10.638 | 24 | −143.19536 |  | 0.0030 |
| VASP | r2scan+rvv10 (spin) | 500 | Cu4O4 | 10.638 | 44 | −71.63943 |  | 0.0031 |
| VASP | r2scan+rvv10 (spin) | 500 | Cu2O2 | 10.638 | 88 | −35.73871 |  | 0.0046 |
| VASP | r2scan+rvv10 (spin) | 600 | Cu4O4 | 10.655 | 21 | −71.61340 | 0.177 | 0.0060 |
| VASP | r2scan+rvv10 | 600 | Cu2O2 | 10.623 | 57 | −35.60779 | −0.073 | 0.0115 |
| VASP | r2scan+rvv10 (spin) | 600 | Cu4O4 | 10.655 | 58 | −71.61332 | −0.104 | 0.0072 |
| VASP | r2scan+rvv10 | 600 | Cu2O2 | 10.623 | 728 | −35.60753 | −0.034 | 0.0119 |
| VASP | r2scan+rvv10 (spin) | 500 | Cu2Se4 | 19.558 | 16 | −78.63233 |  | 0.0204 |
| VASP | r2scan+rvv10 | 600 | Cu2Se4 | 19.260 | 20 | −78.58261 | −0.057 | 0.0054 |
| VASP | r2scan+rvv10 (spin) | 500 | Cu2Se4 | 19.260 | 45 | −78.63601 |  | 0.0057 |
| VASP | r2scan+rvv10 | 500 | Cu2Se4 | 19.260 | 45 | −78.63601 |  | 0.0052 |
| VASP | r2scan+rvv10 | 600 | Cu2Se4 | 19.260 | 81 | −78.63575 | −0.075 | 0.0221 |
| VASP | r2scan+rvv10 (spin) | 500 | Cu8Se8O24 | 12.931 | 6 | −369.04888 |  | 0.5861 |
| VASP | r2scan+rvv10 (spin) | 600 | Cu8Se8O24 | 12.491 | 6 | −369.20756 | −0.095 | 0.0059 |
| VASP | r2scan+rvv10 (spin) | 600 | Cu8Se8O24 | 12.491 | 22 | −369.20939 | −0.033 | 0.0094 |
| VASP | r2scan+rvv10 | 500 | Cu8Se8O24 | 12.491 | 9 | −367.02840 |  | 0.7482 |
| VASP | r2scan+rvv10 (spin) | 500 | Cu8Se8O24 | 12.491 | 9 | −369.27782 |  | 0.0231 |
| VASP | r2scan+rvv10 (spin) | 500 | Cu8Se8O24 | 12.491 | 9 | −369.39935 |  | 0.1947 |
| VASP | r2scan+rvv10 (spin) | 500 | Cu8Se8O24 | 12.491 | 9 | −369.24737 |  | 0.0429 |
| VASP | r2scan+rvv10 (spin) | 500 | Cu8Se8O24 | 12.491 | 9 | −369.42668 |  | 0.1843 |
| VASP | r2scan+rvv10 (spin) | 500 | Cu8Se8O24 | 12.491 | 9 | −369.44989 |  | 0.1802 |
| VASP | r2scan+rvv10 (spin) | 600 | Cu8Se8O24 | 12.524 | 5 | −369.40194 | 0.022 | 0.0282 |
| VASP | r2scan+rvv10 (spin) | 500 | Mg16Se16O48 | 13.776 | 4 | −714.86198 |  | 0.2123 |
| VASP | r2scan+rvv10 | 600 | Mg16Se16O48 | 13.354 | 3 | −715.04296 | −0.014 | 0.0189 |
| VASP | r2scan+rvv10 | 600 | Mg16Se16O48 | 13.354 | 9 | −715.04381 | −0.020 | 0.0185 |
| VASP | r2scan+rvv10 | 600 | O1H2 | 650.000 | 1 | −15.06425 | −0.002 | 0.0013 |
| VASP | r2scan+rvv10 | 600 | O1H2 | 650.000 | 1 | −15.06427 | −0.002 | 0.0012 |
| VASP | r2scan+rvv10 (spin) | 500 | H24O12 | 7.553 | 6 | −189.25167 |  | 0.1471 |
| VASP | r2scan+rvv10 | 600 | H24O12 | 7.623 | 6 | −189.36404 | 0.038 | 0.0118 |
| VASP | r2scan+rvv10 | 600 | H24O12 | 7.623 | 16 | −189.36341 | −0.243 | 0.0126 |
| VASP | r2scan+rvv10 (spin) | 500 | H24O12 | 7.799 | 6 | −189.14530 |  | 0.1302 |
| VASP | r2scan+rvv10 | 600 | H24O12 | 7.701 | 6 | −189.29033 | 0.054 | 0.0072 |
| VASP | r2scan+rvv10 | 600 | H24O12 | 7.701 | 18 | −189.29000 | −0.189 | 0.0077 |
| VASP | r2scan+rvv10 (spin) | 500 | H8O4 | 6.227 | 12 | −63.04217 |  | 0.1829 |
| VASP | r2scan+rvv10 | 600 | H8O4 | 6.065 | 12 | −63.09342 | 0.128 | 0.0228 |
| VASP | r2scan+rvv10 | 600 | H8O4 | 6.065 | 40 | −63.09315 | −0.150 | 0.0230 |
| VASP | r2scan+rvv10 (spin) | 500 | Mg6H4Se6O20 | 12.821 | 7 | −299.81808 |  | 0.2378 |
| VASP | r2scan+rvv10 | 600 | Mg6H4Se6O20 | 12.289 | 6 | −299.96350 | 0.115 | 0.0300 |
| VASP | r2scan+rvv10 | 600 | Mg6H4Se6O20 | 12.289 | 26 | −299.96397 | 0.076 | 0.0310 |
| VASP | r2scan+rvv10 (spin) | 500 | Mg4H16Se4O20 | 10.098 | 6 | −305.56807 |  | 0.2023 |
| VASP | r2scan+rvv10 | 600 | Mg4H16Se4O20 | 9.460 | 6 | −305.90993 | 0.021 | 0.0168 |
| VASP | r2scan+rvv10 | 600 | Mg4H16Se4O20 | 9.460 | 22 | −305.91070 | −0.089 | 0.0169 |
| VASP | r2scan+rvv10 (spin) | 500 | Cu4Se8 | 19.235 | 4 | −157.09503 |  | 0.1792 |
| VASP | r2scan+rvv10 (spin) | 600 | Cu4Se8 | 18.893 | 6 | −157.12029 | −0.057 | 0.0020 |
| VASP | r2scan+rvv10 | 500 | Cu4Se8 | 18.893 | 12 | −157.21841 |  | 0.0919 |
| VASP | r2scan+rvv10 (spin) | 500 | Cu4Se8 | 18.893 | 12 | −157.21841 |  | 0.0914 |
| VASP | r2scan+rvv10 (spin) | 500 | Cu4Se8 | 18.893 | 12 | −157.22809 |  | 0.0645 |
| VASP | r2scan+rvv10 (spin) | 600 | Cu4Se8 | 18.893 | 22 | −157.21651 | −0.189 | 0.1157 |
| VASP | r2scan+rvv10 (spin) | 600 | Cu4Se8 | 18.893 | 22 | −157.21651 | −0.148 | 0.1160 |
| VASP | r2scan+rvv10 (spin) | 500 | Cu16Se8O32 | 12.917 | 4 | −511.68144 |  | 0.6147 |
| VASP | r2scan+rvv10 (spin) | 600 | Cu16Se8O32 | 12.453 | 4 | −511.91841 | 0.081 | 0.0161 |
| VASP | r2scan+rvv10 (spin) | 600 | Cu16Se8O32 | 12.453 | 6 | −511.91067 | 0.120 | 0.0172 |
| VASP | r2scan+rvv10 | 500 | Cu16Se8O32 | 12.453 | 4 | −507.95950 |  | 0.6025 |
| VASP | r2scan+rvv10 (spin) | 500 | Cu16Se8O32 | 12.453 | 4 | −512.04904 |  | 0.0459 |
| VASP | r2scan+rvv10 (spin) | 500 | Cu16Se8O32 | 12.453 | 4 | −512.32629 |  | 0.2470 |
| VASP | r2scan+rvv10 (spin) | 500 | Cu16Se8O32 | 12.453 | 8 | −512.01585 |  | 0.1697 |
| VASP | r2scan+rvv10 (spin) | 600 | Cu16Se8O32 | 12.433 | 2 | −512.22818 | 0.039 | 0.0077 |
| VASP | r2scan+rvv10 (spin) | 500 | Mg2H4Se4O12 | 12.177 | 8 | −177.42672 |  | 0.1899 |
| VASP | r2scan+rvv10 | 600 | Mg2H4Se4O12 | 11.748 | 8 | −177.53847 | −0.079 | 0.0211 |
| VASP | r2scan+rvv10 | 600 | Mg2H4Se4O12 | 11.748 | 28 | −177.53825 | −0.133 | 0.0216 |
| VASP | r2scan+rvv10 (spin) | 500 | Cu2O2 | 10.703 | 27 | −35.74285 |  | 0.0000 |
| VASP | r2scan+rvv10 (spin) | 600 | Cu2O2 | 10.641 | 42 | −35.72755 | −0.016 | 0.0000 |
| VASP | r2scan+rvv10 | 500 | Cu2O2 | 10.641 | 62 | −35.61367 |  | 0.0000 |
| VASP | r2scan+rvv10 (spin) | 500 | Cu2O2 | 10.641 | 62 | −35.74087 |  | 0.0000 |
| VASP | r2scan+rvv10 (spin) | 500 | Cu2O2 | 10.641 | 62 | −35.78938 |  | 0.0000 |
| VASP | r2scan+rvv10 (spin) | 500 | Cu4O4 | 10.641 | 36 | −71.57453 |  | 0.0000 |
| VASP | r2scan+rvv10 (spin) | 500 | Cu4O4 | 10.641 | 48 | −71.60818 |  | 0.1668 |
| VASP | r2scan+rvv10 (spin) | 500 | Cu2O2 | 10.641 | 80 | −35.74066 |  | 0.0000 |
| VASP | r2scan+rvv10 (spin) | 500 | Cu4O4 | 10.641 | 32 | −71.63976 |  | 0.0002 |
| VASP | r2scan+rvv10 (spin) | 500 | Cu2O2 | 10.641 | 64 | −35.73966 |  | 0.0000 |
| VASP | r2scan+rvv10 (spin) | 500 | Cu8O8 | 10.641 | 18 | −143.25832 |  | 0.0000 |
| VASP | r2scan+rvv10 (spin) | 600 | Cu4O4 | 10.660 | 17 | −71.61227 | −0.058 | 0.0004 |
| VASP | r2scan+rvv10 | 600 | Cu2O2 | 10.621 | 42 | −35.60797 | −0.038 | 0.0000 |
| VASP | r2scan+rvv10 | 600 | Cu2O2 | 10.621 | 392 | −35.60761 | 0.005 | 0.0000 |
| VASP | r2scan+rvv10 (spin) | 500 | Cu8O20Se6 | 14.550 | 7 | −312.26529 |  | 0.4269 |
| VASP | r2scan+rvv10 (spin) | 600 | Cu8O20Se6 | 13.854 | 7 | −312.45003 | −0.016 | 0.0131 |
| VASP | r2scan+rvv10 (spin) | 600 | Cu8O20Se6 | 13.854 | 36 | −312.44938 | −0.023 | 0.0161 |
| VASP | r2scan+rvv10 | 500 | Cu8O20Se6 | 13.854 | 14 | −310.25524 |  | 0.3486 |
| VASP | r2scan+rvv10 (spin) | 500 | Cu8O20Se6 | 13.854 | 14 | −312.50200 |  | 0.0249 |
| VASP | r2scan+rvv10 (spin) | 500 | Cu8O20Se6 | 13.854 | 14 | −312.52057 |  | 0.1477 |
| VASP | r2scan+rvv10 (spin) | 500 | Cu8O20Se6 | 13.854 | 14 | −312.51027 |  | 0.1917 |
| VASP | r2scan+rvv10 (spin) | 500 | Cu8O20Se6 | 13.854 | 14 | −312.56908 |  | 0.1469 |
| VASP | r2scan+rvv10 (spin) | 500 | Cu8O20Se6 | 13.854 | 14 | −312.49738 |  | 0.1289 |
| VASP | r2scan+rvv10 (spin) | 600 | Cu8O20Se6 | 13.854 | 26 | −312.51646 | −0.027 | 0.1521 |
| VASP | r2scan+rvv10 (spin) | 500 | Cu8H8Se8O28 | 12.221 | 6 | −432.17932 |  | 0.5883 |
| VASP | r2scan+rvv10 (spin) | 600 | Cu8H8Se8O28 | 11.497 | 4 | −432.56154 | 0.120 | 0.0157 |
| VASP | r2scan+rvv10 | 500 | Cu8H8Se8O28 | 11.497 | 6 | −429.48707 |  | 0.5211 |
| VASP | r2scan+rvv10 (spin) | 500 | Cu8H8Se8O28 | 11.497 | 6 | −432.59841 |  | 0.0529 |
| VASP | r2scan+rvv10 (spin) | 500 | Cu8H8Se8O28 | 11.497 | 6 | −432.58549 |  | 0.0558 |
| VASP | r2scan+rvv10 (spin) | 500 | Cu8H8Se8O28 | 11.497 | 6 | −432.60481 |  | 0.0525 |
| VASP | r2scan+rvv10 (spin) | 500 | Cu8H8Se8O28 | 11.497 | 6 | −432.59363 |  | 0.0555 |
| VASP | r2scan+rvv10 (spin) | 600 | Cu8H8Se8O28 | 11.497 | 14 | −432.56614 | 0.016 | 0.0226 |
